# Carrier masses: Na5SbO, polymorph S4

The nominal charges in Na5SbO are Na +1, Sb -3 and O -2.

Band edges (VASP, r²SCAN without spin–orbit coupling; interpolated by BoltzTraP2)
| State | Share that it stands for at 300 K | k-points | Valence top (eV) | Conduction bottom (eV) | Gap (eV) | Fit's miss at held-out points (meV) |
| --- | --- | --- | --- | --- | --- | --- |
| S4 | 1.00 | 189 | 1.336 | 2.699 | 1.363 | 3.4 |

Effective masses at 300 K and a net doping of 10¹⁷ per cm³, in mₑ (BoltzTraP2; the conductivity mass is the harmonic mean of three perpendicular axes; k and [u v w], a lattice direction within 8°, refer to the cell that was run, which may be oblique and unlike the conventional one, and directions in round brackets are Cartesian in its frame; ± is the largest change with a tenth of the k-points left out)
| State | Carriers | Edge's character in the run that relaxed the cell | Edge at k | Valleys there, with spin | Band's width (eV) | Conductivity mass | Lightest | Heaviest | Density-of-states mass |
| --- | --- | --- | --- | --- | --- | --- | --- | --- | --- |
| S4 | holes | Sb p 85%, O p 12% | (0, 0, 0) | 2 | 0.35 | 1.94 ± 0.06 | 1.1 along (0.91, 0.00, −0.41) | 3.7 along [0 1 0] | 2.1 |
| S4 | electrons | Na s 49%, Sb s 44% | (0, 0, 0) | 2 | 1.73 | 0.179 ± 0.001 | 0.16 along [1 0 0] | 0.20 along [0 1 0] | 0.17 |

The undoped crystal, with the gap for atoms at rest widened by 0.72 eV, as the dielectric-dependent hybrid of r²SCAN widens it
| State | T (K) | Gap (eV) | N_c (per cm³) | N_v (per cm³) | Carriers of each kind (per cm³) |
| --- | --- | --- | --- | --- | --- |
| S4 | 300 | 2.08 | 1.8×10¹⁸ | 7.7×10¹⁹ | 40 |
| S4 | 600 | 2.08 | 5.5×10¹⁸ | 3.2×10²⁰ | 7.8×10¹⁰ |
| S4 | 900 | 2.08 | 1.1×10¹⁹ | 7.6×10²⁰ | 1.4×10¹⁴ |

The doped crystal at 300 K with one time between collisions (none for a conductivity mass over 3, and no Hall factor across an axis with such a mass)
| State | Carriers | Hall factor at 10¹⁷, for a field along the lightest, middle and heaviest axes |
| --- | --- | --- |
| S4 | electrons | 1.00, 1.00, 1.00 |

No mobility from the Boltzmann equation
For holes and electrons: It would need the static permittivity and the elastic constants of this cell from DFT.

Wall time and hardware
VASP, r²SCAN, the density and the bands at 189 k-points, with their fit; 28 atoms; 3525 s on 60 CPUs (AMD EPYC)
BoltzTraP2, four fits of the bands with their transport sums; 28 atoms; 47 s on 4 CPUs (AMD EPYC)
BoltzTraP2, one fit with the sums for the Hall factor; 28 atoms; 43 s on 16 CPUs (AMD EPYC)
